# The insertion of one atom for F1: SrCoCu3O4

Its self-consistent runs, the preliminary ones and those for corrections included. Energies and band edges depend on the cutoff and k-points, and different programs and functionals share no zero
| Program | Functional | Cutoff (eV) | Cell | Å³/atom | k-points | Energy (eV) | Pressure (GPa) | Largest force (eV/Å) |
| --- | --- | --- | --- | --- | --- | --- | --- | --- |
| VASP | r2scan+rvv10 (spin) | 600 | Sr2Cu7Co2O8 | 13.252 | 10 | −208.52676 | 0.307 | 0.4816 |
| VASP | r2scan+rvv10 (spin) | 600 | Sr2Cu7Co2O8 | 13.252 | 10 | −208.52676 | 0.299 | 0.4818 |
| VASP | r2scan+rvv10 (spin) | 600 | Sr2Cu7Co2O8 | 13.083 | 10 | −208.60132 | 0.013 | 0.0258 |
| VASP | r2scan+rvv10 (spin) | 600 | Sr2Cu7Co2O8 | 13.300 | 10 | −208.58894 | 0.165 | 0.5349 |
| VASP | r2scan+rvv10 (spin) | 600 | Sr2Cu7Co2O8 | 13.300 | 10 | −208.58894 | 0.151 | 0.5347 |
| VASP | r2scan+rvv10 (spin) | 600 | Sr2Cu7Co2O8 | 13.190 | 10 | −208.65125 | 0.072 | 0.0352 |
| VASP | r2scan+rvv10 (spin) | 600 | Sr2Cu7Co2O8 | 13.184 | 10 | −208.65123 | −0.009 | 0.0092 |
| VASP | r2scan+rvv10 (spin) | 600 | Sr2Cu7Co2O8 | 13.198 | 10 | −208.65145 | 0.124 | 0.0158 |
| VASP | r2scan+rvv10 (spin) | 600 | Sr2Cu7Co2O8 | 13.202 | 10 | −208.65157 | −0.008 | 0.0037 |
| VASP | r2scan+rvv10 (spin) | 600 | Sr2Cu7Co2O8 | 13.202 | 31 | −208.65072 | −0.050 | 0.0060 |
| VASP | r2scan+rvv10 (spin) | 600 | Sr2Cu6Co2O8 | 13.497 | 8 | −198.91530 | −0.074 | 0.0081 |
| VASP | r2scan+rvv10 (spin) | 600 | Sr2Cu6Co2O8 | 13.497 | 22 | −198.91588 | 0.004 | 0.0094 |
| VASP | r2scan+rvv10 (spin) | 600 | Sr2Cu6Co2O8 | 13.515 | 10 | −198.91525 | −0.143 | 0.0194 |
| VASP | r2scan+rvv10 (spin) | 600 | Sr2Cu6Co2O8 | 13.515 | 31 | −198.91574 | −0.103 | 0.0200 |
